# Optical properties: Al2ZnW3O13, polymorph F1

The nominal charges in Al2ZnW3O13 are Al +3, Zn +2, W +6 and O -2.

Optical properties of Al2ZnW3O13 in polymorph F1
Structure: F1-1 (P1), 19 atoms, standing for 100% of the weight at 300 K
That share includes any other orderings that were assigned to it
Method: independent electrons in r²SCAN+rVV10, shifted by 1.13 eV to HSE06's gap
Left out: excitons, local fields (not in the ±; a field response has them), transitions that need a phonon, spin–orbit coupling in the spectrum, bands over 29 eV up


VASP, static dielectric tensor before the shift
     E(ev)        X           Y           Z          XY          YZ          ZX
    0.000000    4.764359    4.597892    4.561346   -0.169723    0.082302   -0.077842

VASP, HSE06's levels at the band edges (eV)
 k-point     1 :       0.0000    0.0000    0.0000
  band No.  band energies     occupation
     68       2.5622      2.00000
     69       2.6934      2.00000
     70       7.8128      0.00000
     71       7.8838      0.00000
 k-point    11 :      -0.4000    0.2000    0.3333
  band No.  band energies     occupation
     68       2.5264      2.00000
     69       2.6260      2.00000
     70       7.6411      0.00000
     71       7.8443      0.00000

Direct transitions in r²SCAN+rVV10, with oscillator strengths f along x, y, z
lowest: 3.878 eV at (0.5, 0, 0), (O p 94%) → (W d 72% and O p 21%), f = 0.0008, 0.0138, 0.0253
lowest with f ≥ 0.05: 4.167 eV at (0.5, 0, 0), (O p 94%) → (W d 72% and O p 21%), f = 0.0093, 0.2101, 0.0105

First and highest prominent peaks of the mean ε₂ below 15 eV
6.50 eV: 7.84, O p → W d 61% and O p → O p 23%
10.16 eV: 4.01, O p → W d 43% and O p → O p 18%

Highest prominent peak of the loss function below 25 eV
8.0 eV: 0.30
at the end of that range it is higher, 1.18, so that peak isn't the main loss
the last 2 eV aren't reliable (no local fields, and the bands are running out)

Colour of daylight after 10 µm (CIELAB)
after the shift: L* 100, a* 0, b* 0
with no shift: L* 100, a* 0, b* 0

Values (± is the change between k-meshes, and at least the last digit)
Gap in r²SCAN+rVV10 (eV): 3.82
Gap in HSE06 (eV): 4.95 ± 0.01
Least direct gap after the shift (eV): 5.01 ± 0.01
Gap in HSE06 with r²SCAN's spin–orbit change (eV): 4.83 ± 0.01
Mean electronic permittivity after the shift: 4.18 ± 0.01
Most that the missing bands could add to it, by the sum rule: 0.41
Mean permittivity with no shift: 4.64
Mean index at 589 nm: 2.097 ± 0.001
Birefringence at 589 nm without local fields: 0.094 ± 0.001
Abbe number: 28 ± 1
Energy at which absorption first reaches 1 per µm (eV): 5.03 ± 0.01
Absorption 0.5 eV above the least direct gap (1/µm): 19.7 ± 2.2
Exciton's radius in the hydrogen model (Å): 0.8 (under the model's least radius, 8; binding: no value)



Wall time and hardware
Rough PBE steps, only to start the orbitals (for the spectrum), in VASP at 600 eV, 19 atoms of F1-1 (P1), 38 k-points, 87 bands: 104 s on 16 CPU cores (Intel(R) Xeon(R) Processor)
r²SCAN+rVV10, self-consistent (for the spectrum), in VASP at 600 eV, 19 atoms of F1-1 (P1), 38 k-points, 87 bands: 248 s on 16 CPU cores (Intel(R) Xeon(R) Processor)
r²SCAN+rVV10, dielectric function at the held density (for the spectrum), in VASP at 600 eV, 19 atoms of F1-1 (P1), 20 k-points, 148 bands: 96 s on 16 CPU cores (Intel(R) Xeon(R) Processor)
r²SCAN+rVV10, dielectric function at the held density (for the spectrum), in VASP at 600 eV, 19 atoms of F1-1 (P1), 56 k-points, 152 bands: 330 s on 16 CPU cores (Intel(R) Xeon(R) Processor)
r²SCAN+rVV10, dipoles at single k-points at the held density (for the spectrum), in VASP at 600 eV, 19 atoms of F1-1 (P1), 3 k-points, 96 bands: 32 s on 16 CPU cores (Intel(R) Xeon(R) Processor)
Rough PBE steps, only to start the orbitals (for HSE06's gap), in VASP at 500 eV, 19 atoms of F1-1 (P1), 10 k-points, 87 bands: 32 s on 16 CPU cores (AMD EPYC)
r²SCAN, self-consistent (for HSE06's gap), in VASP at 500 eV, 19 atoms of F1-1 (P1), 10 k-points, 87 bands: 86 s on 16 CPU cores (AMD EPYC)
r²SCAN, continued with the band edges' points (for HSE06's gap), in VASP at 500 eV, 19 atoms of F1-1 (P1), 11 k-points, 87 bands: 50 s on 16 CPU cores (AMD EPYC)
HSE06, self-consistent from converged r²SCAN orbitals (for HSE06's gap), in VASP at 500 eV, 19 atoms of F1-1 (P1), 11 k-points, 84 bands: 699 s on 16 CPU cores (AMD EPYC)
Rough PBE steps, only to start the orbitals (for the error bar of HSE06's gap), in VASP at 500 eV, 19 atoms of F1-1 (P1), 4 k-points, 87 bands: 33 s on 16 CPU cores (Intel(R) Xeon(R) Processor @ 2.80GHz)
r²SCAN, self-consistent (for the error bar of HSE06's gap), in VASP at 500 eV, 19 atoms of F1-1 (P1), 4 k-points, 87 bands: 40 s on 16 CPU cores (Intel(R) Xeon(R) Processor @ 2.80GHz)
r²SCAN, continued with the band edges' points (for the error bar of HSE06's gap), in VASP at 500 eV, 19 atoms of F1-1 (P1), 5 k-points, 88 bands: 101 s on 16 CPU cores (Intel(R) Xeon(R) Processor @ 2.80GHz)
HSE06, self-consistent from converged r²SCAN orbitals (for the error bar of HSE06's gap), in VASP at 500 eV, 19 atoms of F1-1 (P1), 5 k-points, 96 bands: 143 s on 16 CPU cores (Intel(R) Xeon(R) Processor @ 2.80GHz)
Rough PBE steps, only to start the orbitals (for the spin–orbit change), in VASP at 500 eV, 19 atoms of F1-1 (P1), 10 k-points, 87 bands: 21 s on 16 CPU cores (AMD EPYC)
r²SCAN, self-consistent (for the spin–orbit change), in VASP at 500 eV, 19 atoms of F1-1 (P1), 10 k-points, 87 bands: 54 s on 16 CPU cores (AMD EPYC)
r²SCAN, continued with the band edges' points (for the spin–orbit change), in VASP at 500 eV, 19 atoms of F1-1 (P1), 11 k-points, 87 bands: 29 s on 16 CPU cores (AMD EPYC)
Rough PBE steps, only to start the orbitals of spinors (for the spin–orbit change), in VASP at 500 eV, 19 atoms of F1-1 (P1), 18 k-points, 174 bands: 102 s on 16 CPU cores (AMD EPYC)
r²SCAN with spin–orbit coupling, self-consistent (for the spin–orbit change), in VASP at 500 eV, 19 atoms of F1-1 (P1), 18 k-points, 174 bands: 189 s on 16 CPU cores (AMD EPYC)
r²SCAN with spin–orbit coupling, continued with the band edges' points (for the spin–orbit change), in VASP at 500 eV, 19 atoms of F1-1 (P1), 19 k-points, 174 bands: 104 s on 16 CPU cores (AMD EPYC)

Further known sources of error: the limited number of empty bands.
